# Phonons of KCu2Cl3 in DFT: K2Na5Li19Cu4Ag2Cl32

Calculated with VASP (r²SCAN+rVV10) and phonopy.

## The displacements

| Run | Atom | Displacement (Å) | Energy above the undisplaced cell (meV) | Restoring force over displacement (eV/Å²) | Electronic steps |
| --- | --- | --- | --- | --- | --- |
| 1 | Cl 1 | −0.0159 −0.0052 0.0109 | 0.60 | 2.654 | 41 |
| 2 | Cl 1 | −0.0161 0.0119 −0.0002 | 0.86 | 4.688 | 16 |
| 3 | Cl 1 | −0.0153 −0.0069 −0.0109 | 0.88 | 4.768 | 16 |
| 4 | Cl 7 | −0.0159 −0.0052 0.0109 | 1.00 | 5.198 | 16 |
| 5 | Cl 7 | −0.0161 0.0119 −0.0002 | 0.66 | 3.131 | 16 |
| 6 | Cl 7 | −0.0153 −0.0069 −0.0109 | 0.64 | 3.482 | 17 |
| 7 | Cl 13 | −0.0159 −0.0052 0.0109 | 0.52 | 2.869 | 16 |
| 8 | Cl 13 | −0.0161 0.0119 −0.0002 | 0.88 | 4.002 | 16 |
| 9 | Cl 13 | −0.0153 −0.0069 −0.0109 | 0.80 | 4.058 | 16 |
| 10 | K 37 | −0.0159 −0.0052 0.0109 | 0.30 | 1.556 | 16 |
| 11 | K 37 | −0.0161 0.0119 −0.0002 | 0.35 | 1.611 | 16 |
| 12 | K 37 | −0.0153 −0.0069 −0.0109 | 0.31 | 1.517 | 18 |
| 13 | Cu 49 | −0.0159 −0.0052 0.0109 | 0.93 | 5.490 | 16 |
| 14 | Cu 49 | −0.0161 0.0119 −0.0002 | 0.68 | 3.520 | 16 |
| 15 | Cu 49 | −0.0153 −0.0069 −0.0109 | 1.08 | 5.327 | 16 |
| 16 | Cu 61 | −0.0159 −0.0052 0.0109 | 0.53 | 2.415 | 16 |
| 17 | Cu 61 | −0.0161 0.0119 −0.0002 | 1.00 | 5.501 | 18 |
| 18 | Cu 61 | −0.0153 −0.0069 −0.0109 | 1.27 | 6.445 | 16 |
| 19 | Cl 1 | 0.0159 0.0052 −0.0109 | 0.40 | 2.604 | 40 |
| 20 | Cl 1 | 0.0161 −0.0119 0.0002 | 1.02 | 4.978 | 16 |
| 21 | Cl 1 | 0.0153 0.0069 0.0109 | 0.90 | 4.393 | 16 |
| 22 | Cl 7 | 0.0159 0.0052 −0.0109 | 0.96 | 4.904 | 16 |
| 23 | Cl 7 | 0.0161 −0.0119 0.0002 | 0.57 | 3.286 | 16 |
| 24 | Cl 7 | 0.0153 0.0069 0.0109 | 0.76 | 3.797 | 16 |
| 25 | Cl 13 | 0.0159 0.0052 −0.0109 | 0.57 | 2.843 | 16 |
| 26 | Cl 13 | 0.0161 −0.0119 0.0002 | 0.65 | 3.883 | 16 |
| 27 | Cl 13 | 0.0153 0.0069 0.0109 | 0.80 | 4.205 | 16 |
| 28 | K 37 | 0.0159 0.0052 −0.0109 | 0.28 | 1.562 | 16 |
| 29 | K 37 | 0.0161 −0.0119 0.0002 | 0.25 | 1.642 | 20 |
| 30 | K 37 | 0.0153 0.0069 0.0109 | 0.26 | 1.549 | 16 |
| 31 | Cu 49 | 0.0159 0.0052 −0.0109 | 1.09 | 4.894 | 16 |
| 32 | Cu 49 | 0.0161 −0.0119 0.0002 | 0.68 | 3.538 | 19 |
| 33 | Cu 49 | 0.0153 0.0069 0.0109 | 0.90 | 4.960 | 16 |
| 34 | Cu 61 | 0.0159 0.0052 −0.0109 | 0.38 | 2.397 | 16 |
| 35 | Cu 61 | 0.0161 −0.0119 0.0002 | 1.00 | 4.799 | 16 |
| 36 | Cu 61 | 0.0153 0.0069 0.0109 | 1.15 | 6.027 | 16 |

## The run that the report quotes

```
DAV:  12    -0.643753406538E+03   -0.15067E-04   -0.48751E-05  1152   0.240E-02    0.794E-02
DAV:  13    -0.643753361094E+03    0.45444E-04   -0.53424E-05  1184   0.447E-02    0.664E-02
DAV:  14    -0.643753342185E+03    0.18909E-04   -0.79423E-05  1264   0.271E-02    0.456E-02
DAV:  15    -0.643753339073E+03    0.31123E-05   -0.13078E-05   728   0.158E-02    0.362E-02
DAV:  16    -0.643753333304E+03    0.57692E-05   -0.62507E-06   632   0.129E-02    0.265E-02
DAV:  17    -0.643753330391E+03    0.29132E-05   -0.67983E-06   552   0.998E-03    0.184E-02
DAV:  18    -0.643753329379E+03    0.10118E-05   -0.29174E-06   464   0.901E-03
   1 F= -.64375333E+03 E0= -.64375333E+03  d E =-.219820E-29
```

```
  FREE ENERGIE OF THE ION-ELECTRON SYSTEM (eV)
  ---------------------------------------------------
  free  energy   TOTEN  =      -643.75332938 eV

  energy  without entropy=     -643.75332938  energy(sigma->0) =     -643.75332938
 POSITION                                       TOTAL-FORCE (eV/Angst)
 -----------------------------------------------------------------------------------
     -8.55754     -2.49334     -4.99266        -0.012370      0.068155      0.017512
    -23.75520      1.76472      1.80323         0.002242      0.009433     -0.005056
    -18.76898      1.78995      1.83052         0.001085      0.006801     -0.005368
    -13.78275      1.81518      1.85781         0.000414      0.006907     -0.005406
     -8.79653      1.84041      1.88510         0.000099      0.006955     -0.005774
    -13.54376     -2.51857     -5.01995         0.001245      0.006870     -0.005727
     -8.65113      0.47457     -2.71534        -0.000900     -0.003915     -0.004936
    -13.71489     -2.79159      4.19588        -0.000915     -0.002669     -0.003601
     -8.72867     -2.76636      4.22317        -0.000916     -0.003077     -0.003554
    -23.60980      0.39889     -2.79720        -0.000872     -0.002975     -0.003915
    -18.62357      0.42411     -2.76991        -0.001115     -0.003100     -0.003371
    -13.63735      0.44934     -2.74263        -0.000197     -0.003963     -0.002816
    -18.68313     -2.31717      0.51059         0.002235     -0.009422      0.003412
    -13.69691     -2.29194      0.53788         0.001581     -0.007871      0.002377
     -8.71068     -2.26671      0.56516         0.001676     -0.008064      0.002244
    -13.85836      5.28274      0.47713         0.001859     -0.007624      0.002708
     -8.87214      5.30797      0.50442         0.012108      0.029376      0.010379
    -23.66935     -2.34240      0.48330         0.002100     -0.008966      0.001667
    -16.22043      2.14057     -0.70160        -0.001701      0.007734     -0.001419
    -11.23421      2.16580     -0.67432        -0.001264      0.007720     -0.002140
     -6.24798      2.19103     -0.64703        -0.001920      0.007687     -0.002619
    -21.04520     -5.45933     -0.66815        -0.002639      0.009649     -0.001663
    -16.05898     -5.43411     -0.64086        -0.002046      0.008134     -0.001736
    -21.20665      2.11535     -0.72889        -0.001795      0.008564     -0.003088
    -16.20245      2.64022     -4.35961        -0.018336      0.009102     -0.017966
    -21.26621     -0.62594      2.55161         0.001450      0.002478      0.004318
    -16.27999     -0.60071      2.57890         0.000485      0.002917      0.003467
    -11.29376     -0.57548      2.60619         0.000986      0.003226      0.003591
     -6.30754     -0.55025      2.63347         0.001095      0.003080      0.003698
    -21.18867      2.61500     -4.38690        -0.001538      0.003654      0.006270
     -6.16214     -1.91609     -1.96696        -0.001330     -0.006456      0.005353
    -21.35980      2.34197      4.82893        -0.000372     -0.006814      0.005518
    -16.37358      2.36720      4.85622        -0.001033     -0.005990      0.006628
    -21.12081     -1.99177     -2.04883        -0.000624     -0.007595      0.005290
    -16.13459     -1.96655     -2.02154        -0.000441     -0.007412      0.005798
    -11.14836     -1.94132     -1.99425         0.000301     -0.007752      0.004527
    -18.73364      3.49499     -2.30433         0.003052     -0.003299      0.002676
    -13.74742      3.52021     -2.27704         0.000481     -0.002148     -0.000616
    -18.81118      0.25405      4.63418         0.001858     -0.001102      0.001189
    -13.82496      0.27928      4.66147         0.001557     -0.000953      0.001154
    -18.57219     -4.07969     -2.24358         0.001840     -0.001379      0.000458
    -13.58597     -4.05447     -2.21629         0.001598     -0.002098      0.001056
    -16.16992     -3.67158      2.11331         0.000073      0.002412     -0.001037
    -11.18369     -3.64635      2.14060        -0.002042      0.001236     -0.000739
    -16.33137      3.90310      2.05257        -0.001633      0.001402     -0.000388
    -11.34515      3.92833      2.07985        -0.001498      0.001640     -0.000968
    -16.09238     -0.43065     -4.82519        -0.002146      0.004281     -0.001101
    -11.10615     -0.40542     -4.79791        -0.003813      0.003249     -0.001104
    -25.56121      0.57221      0.78355        -0.011472     -0.008966      0.012931
    -20.57499      0.59744      0.81083        -0.001883     -0.000848      0.008788
    -15.58877      0.62266      0.83812        -0.002022     -0.000685      0.008473
    -10.60254      0.64789      0.86541        -0.001819     -0.000624      0.008522
     -5.61632      0.67312      0.89270        -0.002158     -0.000725      0.008651
    -10.36355     -3.68585     -6.01235        -0.023187     -0.002484      0.000875
     -9.34235     -0.74880     -0.97456         0.001590      0.001011     -0.007966
     -4.35613     -0.72358     -0.94727         0.001633      0.000756     -0.008669
    -19.55379      3.53449      5.84862        -0.003864     -0.004015     -0.017153
    -24.30102     -0.82449     -1.05643         0.001432      0.001339     -0.007831
    -19.31480     -0.79926     -1.02914         0.001542      0.001284     -0.009345
    -14.32857     -0.77403     -1.00185         0.001786      0.001164     -0.008902
    -18.02578      3.03643     -5.87324         0.065647     -0.091212     -0.006849
    -23.07348     -0.24166      1.03816        -0.000762      0.005307     -0.001561
    -18.08726     -0.21643      1.06545         0.000619      0.005749     -0.001548
    -13.10104     -0.19120      1.09274         0.000185      0.005266     -0.001527
     -8.11481     -0.16597      1.12003         0.000178      0.005388     -0.001512
     -3.12859     -0.14074      1.14732        -0.000867      0.005194     -0.001097
     -6.84385      0.09029     -1.20189        -0.000020     -0.005173      0.001867
    -11.90762     -3.17587      5.70933        -0.001225     -0.005260      0.000003
    -26.78875     -0.01062     -1.31104        -0.001303     -0.005889      0.004305
    -21.80252      0.01460     -1.28376        -0.000730     -0.005205      0.001666
    -16.81630      0.03983     -1.25647        -0.000334     -0.004719      0.001303
    -11.83008      0.06506     -1.22918        -0.000932     -0.004670      0.001395
 -----------------------------------------------------------------------------------
    total drift:                                0.001572     -0.001871     -0.000434
```

## Frequencies at the wave vectors that the supercell holds, in THz

(0.167, 0.333, 0.333): 1.29 1.31 1.39 1.77 1.81 2.15 2.48 2.57 2.64 2.68 2.86 2.98 3.08 3.13 3.19 3.30 3.45 3.66 3.83 3.96 3.99 4.23 4.44 4.70 4.79 5.39 5.70 6.22 6.53 6.66 7.41 7.95 8.14 8.65 9.09 9.30

(−0.333, 0.333, 0.333): 1.32 1.56 1.65 1.80 1.94 2.19 2.30 2.41 2.66 2.77 2.87 2.94 3.00 3.03 3.14 3.30 3.47 3.54 3.76 4.11 4.22 4.34 4.47 4.54 4.75 5.18 5.66 5.95 6.55 6.79 7.50 7.76 8.22 8.52 9.07 9.25

(0.500, 0.000, 0.000): 1.66 1.72 1.80 1.88 2.21 2.27 2.43 2.44 2.64 2.65 2.69 2.88 2.95 3.05 3.11 3.21 3.37 3.44 3.92 3.93 4.18 4.27 4.47 4.64 4.71 4.84 5.96 5.97 6.77 6.85 7.76 7.78 8.26 8.33 8.96 9.03

Further known sources of error: the electrons' incomplete convergence; the phonons' missing dipole–dipole term.
